# A search for the whole electrode reaction for S1: Mn3Sn2SO9

Its self-consistent runs, the preliminary ones and those for corrections included. Energies and band edges depend on the cutoff and k-points, and different programs and functionals share no zero
| Program | Functional | Cutoff (eV) | Cell | Å³/atom | k-points | Energy (eV) | Pressure (GPa) | Largest force (eV/Å) |
| --- | --- | --- | --- | --- | --- | --- | --- | --- |
| VASP | r2scan+rvv10 (spin) | 500 | Mn16O24 | 10.415 | 4 | −453.12808 |  | 4.1524 |
| VASP | r2scan+rvv10 (spin) | 600 | Mn16O24 | 10.373 | 4 | −480.54117 | −0.029 | 0.0261 |
| VASP | r2scan+rvv10 (spin) | 500 | Mn16O24 | 10.373 | 7 | −478.94469 |  | 0.3851 |
| VASP | r2scan+rvv10 (spin) | 500 | Mn16O24 | 10.373 | 7 | −480.37016 |  | 0.0351 |
| VASP | r2scan+rvv10 (spin) | 500 | Mn16O24 | 10.373 | 14 | −479.34915 |  | 0.3776 |
| VASP | r2scan+rvv10 (spin) | 600 | Mn16O24 | 10.334 | 10 | −479.89244 | −0.001 | 0.0186 |
| VASP | r2scan+rvv10 (spin) | 600 | Mn16O24 | 10.373 | 11 | −480.52871 | −0.056 | 0.0249 |
| VASP | r2scan+rvv10 (spin) | 600 | Mn16O24 | 10.334 | 21 | −479.89214 | 0.018 | 0.0180 |
| VASP | r2scan+rvv10 (spin) | 500 | Mn1S2 | 19.612 | 17 | −34.07931 |  | 0.0379 |
| VASP | r2scan+rvv10 (spin) | 600 | Mn1S2 | 18.336 | 17 | −34.11608 | −0.089 | 0.0013 |
| VASP | r2scan+rvv10 (spin) | 600 | Mn1S2 | 18.296 | 24 | −34.11694 | 0.001 | 0.0048 |
| VASP | r2scan+rvv10 (spin) | 600 | Mn1S2 | 18.296 | 69 | −34.12774 | −0.049 | 0.0078 |
| VASP | r2scan+rvv10 (spin) | 500 | Mn2S4 | 18.296 | 34 | −68.14546 |  | 0.1055 |
| VASP | r2scan+rvv10 (spin) | 500 | Mn1S2 | 18.296 | 29 | −34.11404 |  | 0.0067 |
| VASP | r2scan+rvv10 (spin) | 500 | Mn1S2 | 18.296 | 28 | −34.11141 |  | 0.0088 |
| VASP | r2scan+rvv10 (spin) | 500 | Mn2S4 | 18.296 | 16 | −68.22315 |  | 0.0239 |
| VASP | r2scan+rvv10 (spin) | 500 | Mn2S4 | 18.296 | 36 | −68.14168 |  | 0.1007 |
| VASP | r2scan+rvv10 (spin) | 500 | Mn4S8 | 18.296 | 8 | −136.44601 |  | 0.0182 |
| VASP | r2scan+rvv10 (spin) | 600 | Mn1S2 | 18.296 | 56 | −34.12763 | −0.041 | 0.0070 |
| VASP | r2scan+rvv10 (spin) | 500 | Mn1S2 | 19.612 | 54 | −34.09372 |  | 0.0431 |
| VASP | r2scan+rvv10 (spin) | 500 | Mn2S4 | 19.612 | 92 | −68.11306 |  | 0.1629 |
| VASP | r2scan+rvv10 (spin) | 500 | Mn1S2 | 19.612 | 69 | −34.09368 |  | 0.0434 |
| VASP | r2scan+rvv10 (spin) | 500 | Sn2O4 | 12.091 | 15 | −83.33456 |  | 0.0493 |
| VASP | r2scan+rvv10 | 600 | Sn2O4 | 12.022 | 12 | −83.33614 | −0.017 | 0.0026 |
| VASP | r2scan+rvv10 | 600 | Sn2O4 | 12.022 | 42 | −83.34061 | 0.068 | 0.0047 |
| VASP | r2scan+rvv10 (spin) | 500 | Mn4S4O16 | 12.329 | 9 | −229.85658 |  | 0.2133 |
| VASP | r2scan+rvv10 (spin) | 600 | Mn4S4O16 | 12.118 | 6 | −230.04717 | −0.018 | 0.0132 |
| VASP | r2scan+rvv10 (spin) | 500 | Mn4S4O16 | 12.118 | 9 | −229.92734 |  | 0.0521 |
| VASP | r2scan+rvv10 (spin) | 500 | Mn4S4O16 | 12.118 | 9 | −229.89858 |  | 0.0365 |
| VASP | r2scan+rvv10 (spin) | 500 | Mn4S4O16 | 12.118 | 9 | −229.91688 |  | 0.0459 |
| VASP | r2scan+rvv10 (spin) | 500 | Mn4S4O16 | 12.118 | 9 | −229.94240 |  | 0.0603 |
| VASP | r2scan+rvv10 (spin) | 600 | Mn4S4O16 | 12.118 | 24 | −230.09184 | −0.092 | 0.0395 |
| VASP | r2scan+rvv10 (spin) | 500 | Li2O1 | 7.961 | 16 | −19.90133 |  | 0.0000 |
| VASP | r2scan+rvv10 | 600 | Li2O1 | 7.968 | 10 | −19.90801 | 0.002 | 0.0000 |
| VASP | r2scan+rvv10 | 600 | Li2O1 | 7.968 | 35 | −19.90823 | 0.003 | 0.0000 |
| VASP | r2scan+rvv10 (spin) | 500 | Li2S1 | 15.193 | 10 | −20.48585 |  | 0.0000 |
| VASP | r2scan+rvv10 | 600 | Li2S1 | 15.218 | 8 | −20.48852 | 0.004 | 0.0000 |
| VASP | r2scan+rvv10 | 600 | Li2S1 | 15.218 | 22 | −20.49586 | −0.152 | 0.0000 |
| VASP | r2scan+rvv10 (spin) | 500 | Li30Sn8 | 18.597 | 3 | −331.44026 |  | 0.0496 |
| VASP | r2scan+rvv10 | 600 | Li30Sn8 | 18.605 | 4 | −331.71199 | 0.066 | 0.0054 |
| VASP | r2scan+rvv10 | 600 | Li30Sn8 | 18.605 | 8 | −331.67442 | −0.006 | 0.0123 |
| VASP | r2scan+rvv10 (spin) | 500 | Mn1 | 11.036 | 22 | −15.58073 |  | 0.0000 |
| VASP | r2scan+rvv10 (spin) | 600 | Mn1 | 11.104 | 72 | −15.58174 | −0.119 | 0.0000 |
| VASP | r2scan+rvv10 | 500 | Mn1 | 11.104 | 120 | −15.51126 |  | 0.0000 |
| VASP | r2scan+rvv10 (spin) | 500 | Mn1 | 11.104 | 120 | −15.57607 |  | 0.0000 |
| VASP | r2scan+rvv10 (spin) | 500 | Mn2 | 11.104 | 169 | −31.43062 |  | 0.0000 |
| VASP | r2scan+rvv10 (spin) | 500 | Mn1 | 11.104 | 119 | −15.57557 |  | 0.0000 |
| VASP | r2scan+rvv10 (spin) | 500 | Mn2 | 11.104 | 175 | −31.82109 |  | 0.0000 |
| VASP | r2scan+rvv10 (spin) | 500 | Mn4 | 11.104 | 111 | −62.94160 |  | 0.7835 |
| VASP | r2scan+rvv10 (spin) | 500 | Mn1 | 11.104 | 145 | −15.57090 |  | 0.0000 |
| VASP | r2scan+rvv10 (spin) | 500 | Mn4 | 11.104 | 89 | −63.39980 |  | 0.0000 |
| VASP | r2scan+rvv10 (spin) | 500 | Mn4 | 11.104 | 282 | −63.21943 |  | 0.6362 |
| VASP | r2scan+rvv10 (spin) | 500 | Mn4 | 11.104 | 98 | −63.03994 |  | 0.3535 |
| VASP | r2scan+rvv10 (spin) | 500 | Mn1 | 12.671 | 120 | −15.63864 |  | 0.0000 |
| VASP | r2scan+rvv10 (spin) | 500 | Mn2 | 12.671 | 169 | −31.68987 |  | 0.0000 |
| VASP | r2scan+rvv10 (spin) | 500 | Mn1 | 12.671 | 119 | −15.63880 |  | 0.0000 |
| VASP | r2scan+rvv10 (spin) | 600 | Mn2 | 14.696 | 90 | −32.12106 | 0.247 | 0.0000 |
| VASP | r2scan+rvv10 (spin) | 600 | Mn2 | 14.752 | 70 | −32.12746 | 0.059 | 0.0000 |
| VASP | r2scan+rvv10 (spin) | 600 | Mn4 | 13.713 | 24 | −63.86275 | 0.179 | 0.0014 |
| VASP | r2scan+rvv10 (spin) | 600 | Mn4 | 13.595 | 20 | −63.84297 | −0.036 | 0.0035 |
| VASP | r2scan+rvv10 (spin) | 600 | Mn2 | 14.527 | 98 | −31.90369 | 0.009 | 0.0000 |
| VASP | r2scan+rvv10 (spin) | 600 | Mn2 | 14.587 | 80 | −31.90071 | −0.124 | 0.0000 |
| VASP | r2scan+rvv10 (spin) | 600 | Mn2 | 14.752 | 322 | −32.12313 | 0.108 | 0.0000 |
| VASP | r2scan+rvv10 (spin) | 500 | Mn1 | 11.036 | 120 | −15.57508 |  | 0.0000 |
| VASP | r2scan+rvv10 (spin) | 500 | Mn2 | 11.036 | 175 | −31.80678 |  | 0.0000 |
| VASP | r2scan+rvv10 (spin) | 500 | Mn1 | 11.036 | 119 | −15.57331 |  | 0.0000 |
| VASP | r2scan+rvv10 (spin) | 600 | Mn2 | 14.753 | 90 | −32.12086 | −0.023 | 0.0000 |
| VASP | r2scan+rvv10 (spin) | 600 | Mn2 | 14.772 | 70 | −32.12744 | −0.022 | 0.0000 |
| VASP | r2scan+rvv10 (spin) | 500 | Mn1 | 15.775 | 104 | −15.77882 |  | 0.0000 |
| VASP | r2scan+rvv10 (spin) | 500 | Mn2 | 15.775 | 144 | −31.95682 |  | 0.0000 |
| VASP | r2scan+rvv10 (spin) | 500 | Mn2 | 15.775 | 144 | −31.76343 |  | 0.0000 |
| VASP | r2scan+rvv10 (spin) | 500 | Li14Sn4 | 17.565 | 8 | −161.37037 |  | 0.0787 |
| VASP | r2scan+rvv10 | 600 | Li14Sn4 | 17.584 | 11 | −161.52175 | −0.001 | 0.0246 |
| VASP | r2scan+rvv10 | 600 | Li14Sn4 | 17.584 | 33 | −161.52745 | −0.137 | 0.0592 |
